# Inelastic neutron scattering: Cs8Na8LiGaCuAgCl20, polymorph S227

The nominal charges in Cs8Na8LiGaCuAgCl20 are Cs +1, Na +1, Li +1, Ga +1, Cu +1, Ag +1 and Cl -1.

Inelastic neutron scattering of polymorph S227: peaks of a powder's coherent one-phonon spectrum at 20 K, from the learned potential's phonons, averaged over Q from 2 to 10 1/Å
A peak is a bin, 0.66 meV wide, that stands over three combined standard errors above the dip between it and any higher one. The search starts after the first bin that lies wholly above 0.1 THz, and at most the ten highest are listed.
| Energy (meV) | THz | S (fm² per meV and atom) | Standard error of S over ten batches of directions |
| --- | --- | --- | --- |
| 5.6 | 1.35 | 0.4735 | ±0.0072 |
| 11.5 | 2.78 | 0.4905 | ±0.0053 |
| 14.8 | 3.58 | 0.5230 | ±0.0080 |
| 22.7 | 5.49 | 0.1728 | ±0.0039 |
| 27.9 | 6.76 | 0.0407 | ±0.0010 |
| 29.9 | 7.23 | 0.0742 | ±0.0012 |
| 35.2 | 8.51 | 0.0354 | ±0.0013 |
| 41.8 | 10.10 | 0.0096 | ±0.0002 |
| 49.6 | 12.00 | 0.0051 | ±0.0003 |

Limits and warnings
The bars cover the sampling alone. Incoherent scattering, absorption, scattering by several phonons and the modes' widths are left out, as is which Q and E an instrument can reach.
In S227 46% of the rms force at 300 K isn't harmonic, so its values at that temperature and above are rough.
No separate long-range electric term is added to the phonons, so the splitting of longitudinal from transverse optical modes is missing at Γ and rough near it.

Wall time and hardware
The phonons, the pair distributions and the neutron spectra together, in the learned potential, for S227 (40 atoms in the cell): 37 s on one H100 and 20 CPU cores, both shared with up to five other calculations.
